# A search under pressure: Na3Li3In3Ga3Cu4C4

DFT here is VASP in r²SCAN+rVV10.

P1 at 15 GPa, as DFT relaxed it:
P1; a 4.651, b 8.136, c 13.463, α 95.6, β 90.5, γ 97.0
Na 0.231 0.171 0.571
Na 0.076 0.322 0.416
Na 0.077 0.777 0.857
Na 0.672 0.314 0.081
Na 0.565 0.315 0.842
Na 0.160 0.793 0.066
Li 0.875 0.618 0.506
Li 0.570 0.656 0.796
Li 0.655 0.759 0.381
Li 0.516 0.913 0.537
Li 0.347 0.023 0.390
Li 0.009 0.136 0.805
In 0.093 0.444 0.730
In 0.627 0.624 0.990
In 0.466 0.981 0.745
In 0.928 0.855 0.653
In 0.612 0.969 0.941
In 0.147 0.151 0.001
Ga 0.604 0.247 0.289
Ga 0.604 0.457 0.636
Ga 0.115 0.241 0.205
Ga 0.095 0.457 0.933
Ga 0.144 0.755 0.282
Ga 0.632 0.727 0.188
Cu 0.352 0.996 0.212
Cu 0.793 0.997 0.121
Cu 0.882 0.495 0.244
Cu 0.356 0.691 0.637
Cu 0.243 0.485 0.110
Cu 0.392 0.505 0.285
Cu 0.861 0.997 0.290
Cu 0.751 0.184 0.645
C 0.549 0.416 0.487
C 0.321 0.671 0.488
C 0.438 0.538 0.433
C 0.172 0.783 0.436
C 0.998 0.896 0.488
C 0.718 0.139 0.495
C 0.854 0.011 0.438
C 0.597 0.258 0.441
Na has 0 or 6 C at 2.26–2.68 Å; Li has 0 to 6 C at 2.09–2.49 Å; In has 0 or 1 C at 2.30 Å; Ga has 0 or 1 C at 2.02–2.06 Å; Cu has 0 to 6 C at 1.98–3.91 Å (uncounted ones from 2.94; the six are one atom's distant contacts, not bonds, and no Cu bonds to more than one C); C–C contacts of 1.41–1.44 Å; Cu–Cu contacts of 2.30–2.47 Å; Ga–Cu contacts of 2.32–2.40 Å; In–Cu contacts of 2.50–2.53 Å; In–Ga contacts of 2.61 Å.

VASP's OSZICAR for P1 at 15 GPa, and the stress from its OUTCAR, to which the script adds a correction for the finite basis (the Pulay stress):
DAV:   1    -0.403420020293E+03   -0.40342E+03   -0.11761E+01 31120   0.426E+01    0.136E+01
DAV:   2    -0.402968538386E+03    0.45148E+00   -0.15691E+01 31120   0.603E+01    0.107E+01
DAV:   3    -0.402033136765E+03    0.93540E+00   -0.48547E+00 32640   0.345E+01    0.270E+00
DAV:   4    -0.402065643655E+03   -0.32507E-01   -0.99240E-01 35600   0.898E+00    0.303E+00
DAV:   5    -0.402103692413E+03   -0.38049E-01   -0.40198E-01 37790   0.394E+00    0.346E+00
DAV:   6    -0.402117523086E+03   -0.13831E-01   -0.13592E-01 37820   0.190E+00    0.464E+00
DAV:   7    -0.402130861375E+03   -0.13338E-01   -0.10967E-01 35040   0.259E+00    0.470E+00
DAV:   8    -0.402145132742E+03   -0.14271E-01   -0.91727E-02 34720   0.291E+00    0.402E+00
DAV:   9    -0.402154738125E+03   -0.96054E-02   -0.59479E-02 36200   0.231E+00    0.410E+00
DAV:  10    -0.402155492587E+03   -0.75446E-03   -0.45260E-02 37760   0.130E+00    0.420E+00
DAV:  11    -0.402159082280E+03   -0.35897E-02   -0.35758E-02 36900   0.984E-01    0.472E+00
DAV:  12    -0.402160613449E+03   -0.15312E-02   -0.25627E-02 35740   0.828E-01    0.497E+00
DAV:  13    -0.402163184295E+03   -0.25708E-02   -0.18686E-02 35260   0.745E-01    0.538E+00
DAV:  14    -0.402162907941E+03    0.27635E-03   -0.15279E-02 33420   0.662E-01    0.559E+00
DAV:  15    -0.402163144846E+03   -0.23690E-03   -0.10057E-02 35270   0.621E-01    0.579E+00
DAV:  16    -0.402163505325E+03   -0.36048E-03   -0.71630E-03 35260   0.326E-01    0.614E+00
DAV:  17    -0.402164910936E+03   -0.14056E-02   -0.53045E-03 33730   0.414E-01    0.637E+00
DAV:  18    -0.402161301284E+03    0.36097E-02   -0.54977E-03 31470   0.751E-01    0.661E+00
DAV:  19    -0.402157026367E+03    0.42749E-02   -0.88002E-03 29810   0.144E+00    0.699E+00
DAV:  20    -0.402155749731E+03    0.12766E-02   -0.54986E-03 34450   0.780E-01    0.730E+00
DAV:  21    -0.402155864580E+03   -0.11485E-03   -0.25269E-03 33900   0.512E-01    0.741E+00
DAV:  22    -0.402155902602E+03   -0.38023E-04   -0.97928E-04 34640   0.151E-01    0.751E+00
DAV:  23    -0.402155605157E+03    0.29744E-03   -0.50591E-04 29310   0.290E-01    0.764E+00
DAV:  24    -0.402155262313E+03    0.34284E-03   -0.16164E-03 31140   0.577E-01    0.795E+00
DAV:  25    -0.402154613892E+03    0.64842E-03   -0.82462E-04 32070   0.440E-01    0.831E+00
DAV:  26    -0.402154131216E+03    0.48268E-03   -0.33221E-04 31400   0.196E-01    0.843E+00
DAV:  27    -0.402153912530E+03    0.21869E-03   -0.30183E-04 28120   0.182E-01    0.853E+00
DAV:  28    -0.402155067808E+03   -0.11553E-02   -0.30856E-04 28980   0.369E-01    0.825E+00
DAV:  29    -0.402155106979E+03   -0.39171E-04   -0.14240E-04 25480   0.692E-02    0.825E+00
DAV:  30    -0.402155735935E+03   -0.62896E-03   -0.33369E-04 29320   0.390E-01    0.794E+00
DAV:  31    -0.402154882104E+03    0.85383E-03   -0.24813E-04 27850   0.304E-01    0.819E+00
DAV:  32    -0.402154804106E+03    0.77998E-04   -0.87240E-05 23890   0.626E-02    0.824E+00
DAV:  33    -0.402154898003E+03   -0.93897E-04   -0.56423E-05 21440   0.147E-01    0.816E+00
DAV:  34    -0.402155057905E+03   -0.15990E-03   -0.52211E-05 21050   0.103E-01    0.809E+00
DAV:  35    -0.402154948961E+03    0.10894E-03   -0.12886E-05 17100   0.960E-02    0.818E+00
DAV:  36    -0.402155130707E+03   -0.18175E-03   -0.39957E-05 19600   0.175E-01    0.804E+00
DAV:  37    -0.402155026418E+03    0.10429E-03   -0.59994E-05 21940   0.112E-01    0.803E+00
DAV:  38    -0.402154950279E+03    0.76139E-04   -0.98180E-05 24550   0.973E-02    0.802E+00
DAV:  39    -0.402154693622E+03    0.25666E-03   -0.46793E-05 20460   0.827E-02    0.804E+00
DAV:  40    -0.402156346518E+03   -0.16529E-02   -0.51657E-04 28990   0.368E-01    0.796E+00
DAV:  41    -0.402158921350E+03   -0.25748E-02   -0.88277E-04 30410   0.261E-01    0.771E+00
DAV:  42    -0.402158175759E+03    0.74559E-03   -0.33876E-04 25860   0.196E-01    0.793E+00
DAV:  43    -0.402159039707E+03   -0.86395E-03   -0.27319E-04 26470   0.102E-01    0.782E+00
DAV:  44    -0.402160554866E+03   -0.15152E-02   -0.56423E-04 28780   0.169E-01    0.750E+00
DAV:  45    -0.402162203855E+03   -0.16490E-02   -0.11229E-03 28190   0.222E-01    0.704E+00
DAV:  46    -0.402162582789E+03   -0.37893E-03   -0.11276E-03 32280   0.294E-01    0.670E+00
DAV:  47    -0.402159109366E+03    0.34734E-02   -0.12277E-02 29180   0.225E+00    0.773E+00
DAV:  48    -0.402159861595E+03   -0.75223E-03   -0.35485E-03 33450   0.505E-01    0.620E+00
DAV:  49    -0.402159458537E+03    0.40306E-03   -0.19720E-03 35150   0.288E-01    0.592E+00
DAV:  50    -0.402158712973E+03    0.74556E-03   -0.11442E-03 30160   0.306E-01    0.544E+00
DAV:  51    -0.402155420975E+03    0.32920E-02   -0.14539E-03 27960   0.687E-01    0.386E+00
DAV:  52    -0.402149632981E+03    0.57880E-02   -0.65376E-03 29400   0.136E+00    0.166E+00
DAV:  53    -0.402149689505E+03   -0.56524E-04   -0.29054E-03 36580   0.354E-01    0.124E+00
DAV:  54    -0.402149544147E+03    0.14536E-03   -0.36875E-04 32430   0.212E-01    0.111E+00
DAV:  55    -0.402149706266E+03   -0.16212E-03   -0.97561E-04 27920   0.457E-01    0.151E+00
DAV:  56    -0.402149039507E+03    0.66676E-03   -0.72142E-04 32330   0.503E-01    0.829E-01
DAV:  57    -0.402149266385E+03   -0.22688E-03   -0.50281E-04 28300   0.460E-01    0.883E-01
DAV:  58    -0.402149007394E+03    0.25899E-03   -0.17287E-04 29840   0.246E-01    0.579E-01
DAV:  59    -0.402149003118E+03    0.42756E-05   -0.98071E-05 26240   0.895E-02
   1 F= -.40214900E+03 E0= -.40213394E+03  d E =-.301179E-01
  in kB     142.07639   142.85370   142.81767    -0.07198     0.12521    -0.06674
  external pressure =      142.58 kB  Pullay stress =        0.00 kB

P2 at 15 GPa, as DFT relaxed it:
P1; a 4.683, b 8.067, c 13.953, α 75.1, β 83.9, γ 81.2
Na 0.729 0.138 0.426
Na 0.587 0.973 0.609
Na 0.973 0.832 0.150
Na 0.924 0.911 0.921
Na 0.479 0.346 0.166
Na 0.423 0.397 0.931
Li 0.914 0.383 0.469
Li 0.478 0.692 0.202
Li 0.012 0.434 0.613
Li 0.469 0.876 0.462
Li 0.282 0.683 0.603
Li 0.012 0.151 0.205
In 0.921 0.452 0.271
In 0.437 0.726 0.004
In 0.964 0.534 0.066
In 0.088 0.832 0.352
In 0.462 0.036 0.074
In 0.938 0.220 0.006
Ga 0.046 0.897 0.712
Ga 0.381 0.463 0.363
Ga 0.506 0.858 0.806
Ga 0.543 0.990 0.267
Ga 0.511 0.400 0.713
Ga 0.993 0.352 0.807
Cu 0.274 0.625 0.781
Cu 0.829 0.592 0.886
Cu 0.752 0.127 0.760
Cu 0.653 0.685 0.361
Cu 0.345 0.095 0.886
Cu 0.252 0.156 0.712
Cu 0.783 0.645 0.713
Cu 0.242 0.175 0.355
C 0.193 0.112 0.506
C 0.401 0.371 0.512
C 0.272 0.222 0.562
C 0.536 0.469 0.561
C 0.679 0.613 0.510
C 0.969 0.844 0.510
C 0.817 0.704 0.564
C 0.087 0.953 0.557
Na has 0 or 6 C at 2.29–2.83 Å; Li has 0 or 6 C at 2.12–2.53 Å; In has 0 or 1 C at 2.24 Å; Ga has 0 or 1 C at 2.02–2.09 Å; Cu has 0 or 1 C at 2.00–2.03 Å; C–C contacts of 1.41–1.44 Å; Ga–Cu contacts of 2.28–2.38 Å; Cu–Cu contacts of 2.37–2.48 Å; In–Cu contacts of 2.48–2.57 Å.

VASP's OSZICAR for P2 at 15 GPa, and the stress from its OUTCAR, to which the script adds a correction for the finite basis (the Pulay stress):
       N       E                     dE             d eps       ncg     rms          rms(c)
DAV:   1    -0.402034995445E+03   -0.40203E+03   -0.78623E-02 37548   0.995E-01    0.406E+00
DAV:   2    -0.402035878908E+03   -0.88346E-03   -0.13686E-02 40116   0.106E+00    0.392E+00
DAV:   3    -0.402036446503E+03   -0.56760E-03   -0.48759E-03 41076   0.255E+00    0.223E+00
DAV:   4    -0.402034143551E+03    0.23030E-02   -0.84095E-03 43332   0.354E+00    0.170E-01
DAV:   5    -0.402033304617E+03    0.83893E-03   -0.24017E-03 37296   0.144E+00    0.153E-01
DAV:   6    -0.402033217012E+03    0.87605E-04   -0.11827E-03 38604   0.410E-01    0.114E-01
DAV:   7    -0.402033235150E+03   -0.18138E-04   -0.81059E-04 41148   0.202E-01    0.122E-01
DAV:   8    -0.402033265119E+03   -0.29968E-04   -0.41902E-04 36876   0.133E-01    0.131E-01
DAV:   9    -0.402033265834E+03   -0.71564E-06   -0.30075E-04 32436   0.253E-01    0.164E-01
DAV:  10    -0.402033329153E+03   -0.63319E-04   -0.40359E-04 38052   0.470E-01    0.168E-01
DAV:  11    -0.402033270584E+03    0.58569E-04   -0.17012E-04 32436   0.171E-01    0.126E-01
DAV:  12    -0.402033305396E+03   -0.34813E-04   -0.89644E-05 28080   0.896E-02    0.745E-02
DAV:  13    -0.402033319005E+03   -0.13609E-04   -0.46707E-05 23172   0.742E-02    0.720E-02
DAV:  14    -0.402033320708E+03   -0.17026E-05   -0.27613E-05 20700   0.623E-02
   1 F= -.40203332E+03 E0= -.40201825E+03  d E =-.301337E-01
  in kB     140.60893   147.83240   146.84130     1.57598     1.06900     0.01560
  external pressure =      145.09 kB  Pullay stress =        0.00 kB

P3 at 15 GPa, as DFT relaxed it:
P1; a 4.652, b 8.107, c 13.957, α 75.0, β 84.1, γ 81.2
Na 0.723 0.144 0.429
Na 0.586 0.975 0.611
Na 0.980 0.826 0.145
Na 0.929 0.905 0.924
Na 0.478 0.361 0.158
Na 0.419 0.399 0.930
Li 0.914 0.386 0.468
Li 0.479 0.697 0.201
Li 0.017 0.440 0.611
Li 0.473 0.877 0.464
Li 0.285 0.687 0.603
Li 0.036 0.163 0.199
In 0.921 0.458 0.263
In 0.441 0.711 0.008
In 0.565 0.001 0.261
In 0.095 0.829 0.353
In 0.462 0.034 0.064
In 0.936 0.228 0.006
Ga 0.048 0.901 0.713
Ga 0.376 0.468 0.361
Ga 0.510 0.857 0.809
Ga 0.964 0.531 0.064
Ga 0.514 0.402 0.712
Ga 0.993 0.358 0.805
Cu 0.275 0.628 0.780
Cu 0.842 0.587 0.892
Cu 0.754 0.127 0.764
Cu 0.662 0.680 0.362
Cu 0.337 0.101 0.882
Cu 0.251 0.161 0.711
Cu 0.784 0.648 0.714
Cu 0.229 0.186 0.356
C 0.190 0.116 0.505
C 0.402 0.374 0.511
C 0.274 0.225 0.561
C 0.538 0.471 0.561
C 0.683 0.614 0.510
C 0.969 0.848 0.510
C 0.817 0.708 0.564
C 0.087 0.957 0.557
Na has 0 or 6 C at 2.30–2.76 Å; Li has 0 or 6 C at 2.12–2.50 Å; In has 0 or 1 C at 2.25 Å; Ga has 0 or 1 C at 2.04–2.09 Å; Cu has 0 or 1 C at 2.01–2.02 Å; C–C contacts of 1.42–1.44 Å; Ga–Cu contacts of 2.30–2.36 Å; Cu–Cu contacts of 2.38–2.48 Å; In–Cu contacts of 2.48–2.60 Å.

VASP's OSZICAR for P3 at 15 GPa, and the stress from its OUTCAR, to which the script adds a correction for the finite basis (the Pulay stress):
       N       E                     dE             d eps       ncg     rms          rms(c)
DAV:   1    -0.401884874656E+03   -0.40188E+03   -0.80752E+00 37272   0.227E+01    0.808E+00
DAV:   2    -0.401838226241E+03    0.46648E-01   -0.38828E+00 36108   0.275E+01    0.529E+00
DAV:   3    -0.401712295020E+03    0.12593E+00   -0.10282E+00 42300   0.129E+01    0.286E+00
DAV:   4    -0.401735772717E+03   -0.23478E-01   -0.35796E-01 43536   0.490E+00    0.299E+00
DAV:   5    -0.401752822116E+03   -0.17049E-01   -0.17492E-01 45744   0.252E+00    0.380E+00
DAV:   6    -0.401761416609E+03   -0.85945E-02   -0.90741E-02 43536   0.244E+00    0.460E+00
DAV:   7    -0.401778174757E+03   -0.16758E-01   -0.11327E-01 38520   0.450E+00    0.731E+00
DAV:   8    -0.401797594623E+03   -0.19420E-01   -0.65312E-02 39792   0.299E+00    0.103E+01
DAV:   9    -0.401819437603E+03   -0.21843E-01   -0.60565E-02 42192   0.264E+00    0.139E+01
DAV:  10    -0.401807114596E+03    0.12323E-01   -0.33181E-02 42516   0.212E+00    0.119E+01
DAV:  11    -0.401816286203E+03   -0.91716E-02   -0.13403E-02 42540   0.114E+00    0.133E+01
DAV:  12    -0.401792014117E+03    0.24272E-01   -0.56591E-02 38700   0.351E+00    0.799E+00
DAV:  13    -0.401778713741E+03    0.13300E-01   -0.68826E-02 40488   0.287E+00    0.436E+00
DAV:  14    -0.401783376895E+03   -0.46632E-02   -0.33646E-02 43680   0.113E+00    0.460E+00
DAV:  15    -0.401785668574E+03   -0.22917E-02   -0.19315E-02 41976   0.698E-01    0.471E+00
DAV:  16    -0.401787564094E+03   -0.18955E-02   -0.44587E-02 38604   0.303E+00    0.303E+00
DAV:  17    -0.401788234603E+03   -0.67051E-03   -0.20572E-02 45096   0.112E+00    0.174E+00
DAV:  18    -0.401798821246E+03   -0.10587E-01   -0.10499E-02 36696   0.119E+00    0.451E+00
DAV:  19    -0.401798542869E+03    0.27838E-03   -0.38335E-03 42084   0.389E-01    0.446E+00
DAV:  20    -0.401804213428E+03   -0.56706E-02   -0.36598E-03 38184   0.411E-01    0.577E+00
DAV:  21    -0.401803049826E+03    0.11636E-02   -0.15641E-03 38400   0.272E-01    0.562E+00
DAV:  22    -0.401786611239E+03    0.16439E-01   -0.31250E-02 36420   0.233E+00    0.521E-01
DAV:  23    -0.401788060228E+03   -0.14490E-02   -0.16487E-02 43848   0.915E-01    0.636E-01
DAV:  24    -0.401788377811E+03   -0.31758E-03   -0.60339E-03 42048   0.479E-01    0.651E-01
DAV:  25    -0.401788688373E+03   -0.31056E-03   -0.32243E-03 41976   0.327E-01    0.874E-01
DAV:  26    -0.401789001693E+03   -0.31332E-03   -0.21858E-03 40152   0.260E-01    0.126E+00
DAV:  27    -0.401789095709E+03   -0.94017E-04   -0.15954E-03 32832   0.317E-01    0.141E+00
DAV:  28    -0.401789000632E+03    0.95077E-04   -0.94150E-04 34704   0.205E-01    0.127E+00
DAV:  29    -0.401788688185E+03    0.31245E-03   -0.41169E-04 37464   0.247E-01    0.766E-01
DAV:  30    -0.401788521013E+03    0.16717E-03   -0.25278E-04 33192   0.218E-01    0.533E-01
DAV:  31    -0.401788308451E+03    0.21256E-03   -0.20956E-04 31416   0.141E-01    0.197E-01
DAV:  32    -0.401788293348E+03    0.15103E-04   -0.95045E-05 26832   0.717E-02    0.284E-01
DAV:  33    -0.401788275766E+03    0.17582E-04   -0.55543E-05 24300   0.745E-02    0.375E-01
DAV:  34    -0.401788245595E+03    0.30171E-04   -0.57396E-05 25584   0.784E-02    0.499E-01
DAV:  35    -0.401788244151E+03    0.14440E-05   -0.23127E-05 21816   0.681E-02
   1 F= -.40178824E+03 E0= -.40177436E+03  d E =-.277752E-01
  in kB     141.94069   142.80155   141.99776     0.13546     0.06451     0.13027
  external pressure =      142.25 kB  Pullay stress =        0.00 kB

GaCu3 at 15 GPa, as DFT relaxed it:
Pmmn (origin choice 1); a 4.074, b 4.984, c 4.360, α 90.0, β 90.0, γ 90.0
Ga 2a 0.000 0.000 0.667
Cu 2b 0.000 0.500 0.665
Cu 4e 0.000 0.750 0.163
Ga has 12 neighbours at 2.49–2.53 Å; Cu has 12 neighbours at 2.49–2.53 Å.

VASP's OSZICAR for GaCu3 at 15 GPa, and the stress from its OUTCAR, to which the script adds a correction for the finite basis (the Pulay stress):
       N       E                     dE             d eps       ncg     rms          rms(c)
DAV:   1    -0.864344503053E+02   -0.86434E+02   -0.47681E+00 15760   0.309E+01    0.103E+01
DAV:   2    -0.860775153518E+02    0.35693E+00   -0.46046E+00 13576   0.490E+01    0.668E+00
DAV:   3    -0.858577586995E+02    0.21976E+00   -0.11897E+00 13640   0.318E+01    0.265E+00
DAV:   4    -0.858381381172E+02    0.19621E-01   -0.18254E-01 17416   0.103E+01    0.253E+00
DAV:   5    -0.858487472089E+02   -0.10609E-01   -0.96234E-02 17192   0.239E+00    0.312E+00
DAV:   6    -0.858462827550E+02    0.24645E-02   -0.17877E-02 16556   0.142E+00    0.620E+00
DAV:   7    -0.858491741597E+02   -0.28914E-02   -0.16748E-02 17792   0.156E+00    0.140E+00
DAV:   8    -0.858493684158E+02   -0.19426E-03   -0.26560E-03 15156   0.413E-01    0.128E+00
DAV:   9    -0.858489561813E+02    0.41223E-03   -0.14478E-04 16532   0.308E-01    0.458E-01
DAV:  10    -0.858490458362E+02   -0.89655E-04   -0.16402E-04 14060   0.124E-01    0.704E-01
DAV:  11    -0.858488695988E+02    0.17624E-03   -0.21248E-05 13896   0.568E-02    0.138E-01
DAV:  12    -0.858488492360E+02    0.20363E-04   -0.52274E-06 11620   0.178E-02    0.732E-02
DAV:  13    -0.858488459015E+02    0.33345E-05   -0.25809E-06  9472   0.214E-02    0.471E-02
DAV:  14    -0.858488364789E+02    0.94227E-05   -0.47842E-06  9372   0.210E-02    0.230E-02
DAV:  15    -0.858488369863E+02   -0.50748E-06   -0.98384E-07  7800   0.107E-02
   1 F= -.85848837E+02 E0= -.85841086E+02  d E =-.155016E-01
  in kB     129.88917   131.53009   126.89512     0.00000     0.00000     0.00000
  external pressure =      129.44 kB  Pullay stress =        0.00 kB

LiGaCu2 at 15 GPa, as DFT relaxed it:
Fm-3m; a 5.587, b 5.587, c 5.587, α 90.0, β 90.0, γ 90.0
Li 4b 0.500 0.000 0.000
Ga 4a 0.000 0.000 0.000
Cu 8c 0.250 0.750 0.750
Li has 8 neighbours at 2.42 Å; Ga has 14 neighbours at 2.42–2.79 Å; Cu has 14 neighbours at 2.42–2.79 Å.

VASP's OSZICAR for LiGaCu2 at 15 GPa, and the stress from its OUTCAR, to which the script adds a correction for the finite basis (the Pulay stress):
       N       E                     dE             d eps       ncg     rms          rms(c)
DAV:   1    -0.377331556103E+02   -0.37733E+02   -0.53678E+00  4160   0.357E+01    0.125E+01
DAV:   2    -0.371597781202E+02    0.57338E+00   -0.81948E+00  3584   0.475E+01    0.812E+00
DAV:   3    -0.366653751270E+02    0.49440E+00   -0.16707E+00  3536   0.222E+01    0.291E+00
DAV:   4    -0.366702631883E+02   -0.48881E-02   -0.53872E-02  3808   0.206E+00    0.277E+00
DAV:   5    -0.366696073256E+02    0.65586E-03   -0.16265E-02  4224   0.194E+00    0.161E+00
DAV:   6    -0.366678597044E+02    0.17476E-02   -0.38878E-03  3776   0.996E-01    0.358E-01
DAV:   7    -0.366678508644E+02    0.88400E-05   -0.12430E-04  3536   0.679E-02    0.272E-01
DAV:   8    -0.366678658235E+02   -0.14959E-04   -0.31651E-05  4384   0.869E-02    0.240E-01
DAV:   9    -0.366678583803E+02    0.74432E-05   -0.51566E-05  3808   0.104E-01    0.852E-02
DAV:  10    -0.366678413278E+02    0.17053E-04   -0.21034E-06  3856   0.156E-02    0.269E-02
DAV:  11    -0.366678419837E+02   -0.65592E-06   -0.15720E-06  2544   0.208E-02
   1 F= -.36667842E+02 E0= -.36663526E+02  d E =-.863161E-02
  in kB     137.79599   137.79599   137.79599    -0.00000    -0.00000     0.00000
  external pressure =      137.80 kB  Pullay stress =        0.00 kB

LiGa at 15 GPa, as DFT relaxed it:
Fd-3m (origin choice 1); a 5.775, b 5.775, c 5.775, α 90.0, β 90.0, γ 90.0
Li 8a 0.500 0.000 0.500
Ga 8b 0.000 0.000 0.500
Li has 14 neighbours at 2.50–2.89 Å; Ga has 14 neighbours at 2.50–2.89 Å.

VASP's OSZICAR for LiGa at 15 GPa, and the stress from its OUTCAR, to which the script adds a correction for the finite basis (the Pulay stress):
       N       E                     dE             d eps       ncg     rms          rms(c)
DAV:   1    -0.311464575775E+02   -0.31146E+02   -0.90309E-01  4760   0.694E+00    0.609E+00
DAV:   2    -0.311381981696E+02    0.82594E-02   -0.76916E-02  3984   0.331E+00    0.419E+00
DAV:   3    -0.311427933912E+02   -0.45952E-02   -0.10056E-02  3656   0.101E+00    0.158E+00
DAV:   4    -0.311436105965E+02   -0.81721E-03   -0.43518E-03  3848   0.999E-01    0.274E+00
DAV:   5    -0.311421580752E+02    0.14525E-02   -0.69725E-04  3560   0.344E-01    0.985E-01
DAV:   6    -0.311420475892E+02    0.11049E-03   -0.45108E-05  3936   0.468E-02    0.507E-01
DAV:   7    -0.311419788185E+02    0.68771E-04   -0.56835E-06  3616   0.257E-02    0.883E-02
DAV:   8    -0.311419719850E+02    0.68336E-05   -0.87208E-07  3344   0.821E-03    0.220E-02
DAV:   9    -0.311419704515E+02    0.15335E-05   -0.74651E-08  2336   0.257E-03    0.502E-03
DAV:  10    -0.311419700623E+02    0.38917E-06   -0.31426E-08  1648   0.176E-03
   1 F= -.31141970E+02 E0= -.31141126E+02  d E =-.168734E-02
  in kB     145.43632   145.43632   145.43632     0.00000     0.00000     0.00000
  external pressure =      145.44 kB  Pullay stress =        0.00 kB

NaIn at 15 GPa, as DFT relaxed it:
Fd-3m (origin choice 1); a 6.658, b 6.658, c 6.658, α 90.0, β 90.0, γ 90.0
Na 8b 0.000 0.000 0.500
In 8a 0.500 0.000 0.500
Na has 8 neighbours at 2.88 Å; In has 14 neighbours at 2.88–3.33 Å.

VASP's OSZICAR for NaIn at 15 GPa, and the stress from its OUTCAR, to which the script adds a correction for the finite basis (the Pulay stress):
       N       E                     dE             d eps       ncg     rms          rms(c)
DAV:   1    -0.512363108388E+02   -0.51236E+02   -0.11368E+00  4640   0.876E+00    0.168E+00
DAV:   2    -0.512398474415E+02   -0.35366E-02   -0.64353E-02  4648   0.389E+00    0.123E+00
DAV:   3    -0.512410169563E+02   -0.11695E-02   -0.10637E-02  4840   0.226E+00    0.128E-01
DAV:   4    -0.512408145464E+02    0.20241E-03   -0.96186E-04  4216   0.114E+00    0.655E-02
DAV:   5    -0.512407889767E+02    0.25570E-04   -0.12166E-04  4648   0.127E-01    0.249E-02
DAV:   6    -0.512407671428E+02    0.21834E-04   -0.11391E-05  4024   0.568E-02    0.159E-02
DAV:   7    -0.512407840316E+02   -0.16889E-04   -0.81358E-07  2280   0.175E-02    0.111E-03
DAV:   8    -0.512407850236E+02   -0.99193E-06   -0.56670E-07  2000   0.325E-02
   1 F= -.51240785E+02 E0= -.51239782E+02  d E =-.200551E-02
  in kB     149.67461   149.67461   149.67461     0.00000    -0.00000     0.00000
  external pressure =      149.67 kB  Pullay stress =        0.00 kB

LiC6 at 15 GPa, as DFT relaxed it:
P6/mmm; a 4.258, b 4.258, c 3.213, α 90.0, β 90.0, γ 120.0
Li 1a 0.000 0.000 0.000
C 6k 0.000 0.334 0.500
Li has 12 C at 2.15 Å; C–C contacts of 1.41–1.42 Å.

VASP's OSZICAR for LiC6 at 15 GPa, and the stress from its OUTCAR, to which the script adds a correction for the finite basis (the Pulay stress):
       N       E                     dE             d eps       ncg     rms          rms(c)
DAV:   1    -0.632509365221E+02   -0.63251E+02   -0.99013E-01  5000   0.128E+01    0.961E-01
DAV:   2    -0.632473128388E+02    0.36237E-02   -0.23427E-02  5744   0.117E+00    0.548E-01
DAV:   3    -0.632457756597E+02    0.15372E-02   -0.36687E-03  5728   0.491E-01    0.139E-01
DAV:   4    -0.632456570317E+02    0.11863E-03   -0.21565E-04  5592   0.115E-01    0.689E-02
DAV:   5    -0.632455575725E+02    0.99459E-04   -0.41210E-05  5492   0.675E-02    0.642E-03
DAV:   6    -0.632455602260E+02   -0.26535E-05   -0.28805E-06  4664   0.121E-02    0.272E-03
DAV:   7    -0.632455617434E+02   -0.15174E-05   -0.23692E-07  3096   0.532E-03
   1 F= -.63245562E+02 E0= -.63244190E+02  d E =-.274297E-02
  in kB     150.39394   150.39394   135.70162     0.00000    -0.00000    -0.00000
  external pressure =      145.50 kB  Pullay stress =        0.00 kB
